# Inelastic neutron scattering: CsAlSnAs2, polymorph F2

The nominal charges in CsAlSnAs2 are Cs +1, Al +3, Sn +2 and As -3.

Inelastic neutron scattering of polymorph F2: peaks of a powder's coherent one-phonon spectrum at 20 K, from the learned potential's phonons, averaged over Q from 2 to 10 1/Å
Polymorph F2 is an ensemble of orderings, and the values are those of ordering F2-5 (P-1, 40 atoms) alone. It stands for 52% of the weight at 300 K, which is its own and that of any other orderings that weren't calculated and are assigned to it. It is periodic, so disorder among the sites isn't included.
A peak is a bin, 0.59 meV wide, that stands over three combined standard errors above the dip between it and any higher one. The search starts after the first bin that lies wholly above 0.1 THz, and at most the ten highest are listed.
| Energy (meV) | THz | S (fm² per meV and atom) | Standard error of S over ten batches of directions |
| --- | --- | --- | --- |
| 5.6 | 1.37 | 0.2652 | ±0.0054 |
| 11.6 | 2.80 | 0.1136 | ±0.0035 |
| 13.4 | 3.24 | 0.1257 | ±0.0019 |
| 16.4 | 3.95 | 0.0948 | ±0.0029 |
| 19.3 | 4.67 | 0.0473 | ±0.0015 |
| 21.7 | 5.25 | 0.0414 | ±0.0011 |
| 24.1 | 5.82 | 0.1243 | ±0.0025 |
| 25.9 | 6.25 | 0.0617 | ±0.0009 |
| 40.1 | 9.71 | 0.0282 | ±0.0006 |
| 44.3 | 10.71 | 0.0343 | ±0.0007 |

Limits and warnings
The bars cover the sampling alone. Incoherent scattering, absorption, scattering by several phonons and the modes' widths are left out, as is which Q and E an instrument can reach.
No separate long-range electric term is added to the phonons, so the splitting of longitudinal from transverse optical modes is missing at Γ and rough near it.

Wall time and hardware
The phonons, the pair distributions and the neutron spectra together, in the learned potential, for ordering F2-5 (40 atoms in the cell): 17 s on one H100 and 20 CPU cores, both shared with up to five other calculations.
The phonons, the pair distributions and the neutron spectra together, in the learned potential, for ordering F2-1 (20 atoms in the cell): 7 s on one H100 and 20 CPU cores, both shared with up to five other calculations.
